# Optical properties: Li4Fe2SnBr14, polymorph S111

The nominal charges in Li4Fe2SnBr14 are Li +1, Fe +3, Sn +4 and Br -1.

Optical properties of Li4Fe2SnBr14 in polymorph S111
Structure: S111 (P1), 63 atoms
Spins: parallel, as relaxed; U − J: Fe 2.2 eV, as calculated in VASP for this composition, chosen within the range tried to match HSE06's moment
Method: independent electrons in r²SCAN+rVV10+U, shifted by 0.67 eV to HSE06's gap
Left out: excitons, local fields (not in the ±; a field response has them), transitions that need a phonon, spin–orbit coupling in the spectrum, bands over 25 eV up, transitions within an open shell
Not converged: absorption just above the edge, and so its onset and a film's efficiency


VASP, diagonal of the static dielectric tensor before the shift (principal values and birefringence use the whole tensor)
     E(ev)        X           Y           Z
    0.000000    4.719384    4.705199    4.645762

VASP, HSE06's levels at the band edges (eV)
 spin component 2
 k-point     1 :       0.0000    0.0000    0.0000
  band No.  band energies     occupation
    218      -0.3112      1.00000
    219      -0.2870      1.00000
    220       2.2009      0.00000
    221       2.2169      0.00000

Direct transitions in r²SCAN+rVV10+U, with oscillator strengths f along x, y, z
lowest: 1.828 eV at (0, 0.5, 0) in spin 2, (Br p 97%) → (Fe d 93%), f = 0.0018, 0.0038, 0.0011
lowest with f ≥ 0.05: 1.864 eV at Γ in spin 2, (Br p 97%) → (Fe d 92%), f = 0.0074, 0.0027, 0.0740

First and highest prominent peaks of the mean ε₂ below 12 eV
3.26 eV: 3.17, Br p → Fe d 61% and Br p → Br p 26%
8.36 eV: 4.45, Br p → Br p 23% and Br p → Sn p 21%
10.54 eV: 5.77, Br p → Br d 35% and Br p → Br p 24%

Gap within each spin, in r²SCAN+U and in HSE06, both at 500 eV on a 2×1×1 mesh plus the band edges' points, with no rVV10 (eV)
spin 1: 2.34, 3.04
spin 2: 1.85, 2.49

Colour of daylight after 10 µm (CIELAB)
after the shift: L* 97, a* -22, b* 123
with no shift: L* 2, a* 15, b* 3

Values (± is the change between k-meshes, and at least the last digit; the spectrum's two meshes share their count along a₁ and a₃)
Gap in r²SCAN+rVV10+U (eV): 1.82
Gap in HSE06 (eV): 2.49 ± 0.01
Least direct gap after the shift (eV): 2.49 ± 0.01
Gap in HSE06 with r²SCAN+U's spin–orbit change (eV): 2.38 ± 0.01
Mean electronic permittivity after the shift: 4.29 ± 0.03
Most that the missing bands could add to it, by the sum rule: 0.15
Mean permittivity with no shift: 4.69
Mean index at 589 nm: 2.250 ± 0.012
Birefringence at 589 nm without local fields: 0.062 ± 0.009
Energy at which absorption first reaches 1 per µm (eV): 2.49 ± 0.02
Absorption 0.5 eV above the least direct gap (1/µm): 14.6 ± 0.2
Ideal solar efficiency of a 500 nm film (%): 12.4 ± 0.2
Solar limit of a perfect absorber with the same gap (%): 12.8 ± 0.1



Wall time and hardware
r²SCAN+rVV10+U, self-consistent (for the spectrum), in VASP at 600 eV, 63 atoms of S111 (P1), 8 k-points, 315 bands: 3238 s on 60 CPU cores (Intel(R) Xeon(R) Processor)
r²SCAN+rVV10+U, dielectric function at the held density (for the spectrum), in VASP at 600 eV, 63 atoms of S111 (P1), 2 k-points, 720 bands: 566 s on 60 CPU cores (Intel(R) Xeon(R) Processor)
r²SCAN+rVV10+U, dielectric function at the held density (for the spectrum), in VASP at 600 eV, 63 atoms of S111 (P1), 4 k-points, 720 bands: 865 s on 60 CPU cores (Intel(R) Xeon(R) Processor)
r²SCAN+rVV10+U, dipoles at single k-points at the held density (for the spectrum), in VASP at 600 eV, 63 atoms of S111 (P1), 3 k-points, 360 bands: 889 s on 60 CPU cores (Intel(R) Xeon(R) Processor)
r²SCAN+U, self-consistent (for HSE06's gap), in VASP at 500 eV, 63 atoms of S111 (P1), 2 k-points, 315 bands: 527 s on 30 CPU cores (Intel(R) Xeon(R) Processor)
r²SCAN+U, continued with the band edges' points (for HSE06's gap), in VASP at 500 eV, 63 atoms of S111 (P1), 3 k-points, 310 bands: 451 s on 30 CPU cores (Intel(R) Xeon(R) Processor)
HSE06, self-consistent from converged r²SCAN+U orbitals (for HSE06's gap), in VASP at 500 eV, 63 atoms of S111 (P1), 3 k-points, 270 bands: 1569 s on 30 CPU cores (Intel(R) Xeon(R) Processor)
r²SCAN+U, self-consistent (for the error bar of HSE06's gap), in VASP at 500 eV, 63 atoms of S111 (P1), 1 k-point, 315 bands: 760 s on 30 CPU cores (Intel(R) Xeon(R) Processor)
r²SCAN+U, continued with the band edges' points (for the error bar of HSE06's gap), in VASP at 500 eV, 63 atoms of S111 (P1), 2 k-points, 315 bands: 789 s on 30 CPU cores (Intel(R) Xeon(R) Processor)
HSE06, self-consistent from converged r²SCAN+U orbitals (for the error bar of HSE06's gap), in VASP at 500 eV, 63 atoms of S111 (P1), 2 k-points, 270 bands: 1180 s on 30 CPU cores (Intel(R) Xeon(R) Processor)
r²SCAN+U, self-consistent (for the spin–orbit change), in VASP at 500 eV, 63 atoms of S111 (P1), 2 k-points, 315 bands: 621 s on 60 CPU cores (Intel(R) Xeon(R) Processor)
r²SCAN+U, continued with the band edges' points (for the spin–orbit change), in VASP at 500 eV, 63 atoms of S111 (P1), 3 k-points, 310 bands: 408 s on 60 CPU cores (Intel(R) Xeon(R) Processor)
Rough PBE+U steps, only to start the orbitals of spinors (for the spin–orbit change), in VASP at 500 eV, 63 atoms of S111 (P1), 2 k-points, 615 bands: 541 s on 60 CPU cores (Intel(R) Xeon(R) Processor)
r²SCAN+U with spin–orbit coupling, self-consistent (for the spin–orbit change), in VASP at 500 eV, 63 atoms of S111 (P1), 2 k-points, 615 bands: 4235 s on 60 CPU cores (Intel(R) Xeon(R) Processor)
r²SCAN+U with spin–orbit coupling, continued with the band edges' points (for the spin–orbit change), in VASP at 500 eV, 63 atoms of S111 (P1), 3 k-points, 615 bands: 2071 s on 60 CPU cores (Intel(R) Xeon(R) Processor)

Further known sources of error: the limited number of empty bands.
